# Searches of neighbouring compositions: CeTm3Ga2

DFT here is VASP in r²SCAN+rVV10. “The potential” is a learned interatomic potential.

CeTm2Ga2, as DFT relaxed it:
Cmmm; a 10.557, b 10.837, c 4.339, α 90.0, β 90.0, γ 90.0
Ce 4j 0.500 0.675 0.500
Tm 4h 0.673 0.000 0.500
Tm 4e 0.250 0.750 0.000
Ga 4i 0.500 0.883 0.000
Ga 4g 0.876 0.000 0.000
Ce has 17 neighbours at 3.12–4.34 Å; Tm has 12 or 15 neighbours at 3.01–3.96 Å; Ga has 9 neighbours at 2.54–3.17 Å.

The relaxation of CeTm2Ga2 on the coarser k-mesh, printed by the script:
step   energy/eV  volume/Å³  force/(eV/Å)  pressure/GPa  cycles
   1  -250.34111    249.803        0.1708        -0.652      44
   2  -250.33456    244.839        0.1733         0.826      21
   3  -250.35214    247.734        0.0181         0.051      25
   4  -250.35318    247.903        0.0144         0.055      18
   5  -250.35317    248.219        0.0014         -0.02      18

VASP's OSZICAR for CeTm2Ga2, on the final 8×5×5 k-mesh:
       N       E                     dE             d eps       ncg     rms          rms(c)
DAV:   1     0.105312978755E+04    0.10531E+04   -0.55089E+04 13500   0.202E+03
DAV:   2    -0.139974525377E+02   -0.10671E+04   -0.10173E+04 13600   0.588E+02
DAV:   3    -0.240981787000E+03   -0.22698E+03   -0.21488E+03 19550   0.258E+02
DAV:   4    -0.270032804175E+03   -0.29051E+02   -0.27335E+02 20730   0.753E+01
DAV:   5    -0.271803828061E+03   -0.17710E+01   -0.17290E+01 22665   0.183E+01
DAV:   6    -0.271939630296E+03   -0.13580E+00   -0.13465E+00 24315   0.437E+00    0.626E+01
DAV:   7    -0.250206905611E+03    0.21733E+02   -0.91710E+00 18775   0.212E+01    0.405E+01
DAV:   8    -0.251937506935E+03   -0.17306E+01   -0.77783E+00 24680   0.142E+01    0.399E+01
DAV:   9    -0.250401589391E+03    0.15359E+01   -0.26539E+00 20650   0.694E+00    0.105E+01
DAV:  10    -0.250519976399E+03   -0.11839E+00   -0.23072E+00 22160   0.443E+00    0.128E+01
DAV:  11    -0.250305466968E+03    0.21451E+00   -0.61813E-01 20745   0.382E+00    0.857E+00
DAV:  12    -0.250573828620E+03   -0.26836E+00   -0.60207E-01 22260   0.195E+00    0.116E+01
DAV:  13    -0.250531665246E+03    0.42163E-01   -0.24965E-02 19795   0.712E-01    0.120E+01
DAV:  14    -0.250475327091E+03    0.56338E-01   -0.12093E-01 20580   0.151E+00    0.112E+01
DAV:  15    -0.250322326952E+03    0.15300E+00   -0.48570E-01 21850   0.285E+00    0.126E+01
DAV:  16    -0.250323367558E+03   -0.10406E-02   -0.30845E-01 23040   0.181E+00    0.142E+01
DAV:  17    -0.250368435162E+03   -0.45068E-01   -0.82777E-02 23940   0.102E+00    0.146E+01
DAV:  18    -0.250412748480E+03   -0.44313E-01   -0.74921E-02 21275   0.113E+00    0.101E+01
DAV:  19    -0.250399651542E+03    0.13097E-01   -0.17410E-01 20815   0.165E+00    0.442E+00
DAV:  20    -0.250385955640E+03    0.13696E-01   -0.30199E-02 22245   0.897E-01    0.424E+00
DAV:  21    -0.250381737319E+03    0.42183E-02   -0.60645E-03 22875   0.283E-01    0.427E+00
DAV:  22    -0.250371298154E+03    0.10439E-01   -0.32510E-02 23545   0.372E-01    0.336E+00
DAV:  23    -0.250376056238E+03   -0.47581E-02   -0.24798E-03 19900   0.214E-01    0.365E+00
DAV:  24    -0.250375091777E+03    0.96446E-03   -0.21550E-03 19930   0.191E-01    0.371E+00
DAV:  25    -0.250375501826E+03   -0.41005E-03   -0.30492E-04 17515   0.808E-02    0.365E+00
DAV:  26    -0.250376842777E+03   -0.13410E-02   -0.13516E-02 21435   0.430E-01    0.325E+00
DAV:  27    -0.250375495342E+03    0.13474E-02   -0.13684E-02 22365   0.371E-01    0.150E+00
DAV:  28    -0.250376505439E+03   -0.10101E-02   -0.55077E-03 20660   0.239E-01    0.782E-01
DAV:  29    -0.250376333749E+03    0.17169E-03   -0.57702E-04 21615   0.922E-02    0.817E-01
DAV:  30    -0.250376401364E+03   -0.67615E-04   -0.72792E-05 17895   0.430E-02    0.820E-01
DAV:  31    -0.250376488231E+03   -0.86867E-04   -0.62262E-05 19715   0.283E-02    0.875E-01
DAV:  32    -0.250376928911E+03   -0.44068E-03   -0.40460E-04 17920   0.977E-02    0.949E-01
DAV:  33    -0.250376307181E+03    0.62173E-03   -0.21064E-03 22580   0.194E-01    0.160E+00
DAV:  34    -0.250376712781E+03   -0.40560E-03   -0.41004E-03 21330   0.286E-01    0.160E+00
DAV:  35    -0.250377841185E+03   -0.11284E-02   -0.29712E-03 22260   0.209E-01    0.165E+00
DAV:  36    -0.250377718543E+03    0.12264E-03   -0.12099E-03 20255   0.129E-01    0.117E+00
DAV:  37    -0.250377056243E+03    0.66230E-03   -0.41190E-03 22130   0.203E-01    0.576E-01
DAV:  38    -0.250377521156E+03   -0.46491E-03   -0.58489E-04 19425   0.112E-01    0.379E-01
DAV:  39    -0.250377771812E+03   -0.25066E-03   -0.80067E-04 19400   0.120E-01    0.204E-01
DAV:  40    -0.250377789132E+03   -0.17319E-04   -0.19856E-04 18550   0.591E-02    0.184E-01
DAV:  41    -0.250377760879E+03    0.28253E-04   -0.37452E-05 19160   0.233E-02    0.224E-01
DAV:  42    -0.250377720039E+03    0.40840E-04   -0.25830E-05 18650   0.195E-02    0.229E-01
DAV:  43    -0.250377763409E+03   -0.43370E-04   -0.37330E-05 18795   0.303E-02    0.200E-01
DAV:  44    -0.250377767998E+03   -0.45889E-05   -0.21606E-05 16895   0.182E-02    0.170E-01
DAV:  45    -0.250377783516E+03   -0.15518E-04   -0.93634E-06 14075   0.123E-02    0.145E-01
DAV:  46    -0.250377796361E+03   -0.12845E-04   -0.15858E-05 16490   0.144E-02    0.111E-01
DAV:  47    -0.250377799500E+03   -0.31387E-05   -0.27834E-06 10965   0.773E-03    0.103E-01
DAV:  48    -0.250377801811E+03   -0.23114E-05   -0.17955E-06 10375   0.628E-03
   1 F= -.25037780E+03 E0= -.25035073E+03  d E =-.541379E-01  mag=     1.5007

Ce2TmGa2, as DFT relaxed it:
P4/mbm; a 7.653, b 7.653, c 4.436, α 90.0, β 90.0, γ 90.0
Ce 4h 0.669 0.169 0.500
Tm 2a 0.000 0.000 0.000
Ga 4g 0.377 0.123 0.000
Ce has 15 neighbours at 3.16–4.02 Å; Tm has 12 neighbours at 3.04–3.61 Å; Ga has 9 neighbours at 2.66–3.17 Å.

The relaxation of Ce2TmGa2 on the coarser k-mesh, printed by the script:
step   energy/eV  volume/Å³  force/(eV/Å)  pressure/GPa  cycles
   1  -240.85899    269.179        0.0564        -1.851      52
   2  -240.90543    263.831        0.0729        -0.849      21
   3   -240.9212    259.308        0.0125          0.12      21
   4  -240.92078      259.8        0.0009        -0.042      24

VASP's OSZICAR for Ce2TmGa2, on the final 8×5×5 k-mesh:
       N       E                     dE             d eps       ncg     rms          rms(c)
DAV:   1     0.128981157340E+04    0.12898E+04   -0.55467E+04 10000   0.202E+03
DAV:   2     0.111870306752E+03   -0.11779E+04   -0.10956E+04 10056   0.519E+02
DAV:   3    -0.213465458275E+03   -0.32534E+03   -0.31282E+03 13730   0.272E+02
DAV:   4    -0.265013841299E+03   -0.51548E+02   -0.48797E+02 15356   0.984E+01
DAV:   5    -0.269361893178E+03   -0.43481E+01   -0.42418E+01 17182   0.280E+01
DAV:   6    -0.269789383600E+03   -0.42749E+00   -0.42110E+00 18186   0.676E+00    0.671E+01
DAV:   7    -0.240359443571E+03    0.29430E+02   -0.18574E+01 13588   0.219E+01    0.373E+01
DAV:   8    -0.240728261138E+03   -0.36882E+00   -0.37910E+00 16064   0.802E+00    0.454E+01
DAV:   9    -0.240705212263E+03    0.23049E-01   -0.27569E+00 16184   0.487E+00    0.161E+01
DAV:  10    -0.241100700025E+03   -0.39549E+00   -0.26555E+00 16284   0.605E+00    0.140E+01
DAV:  11    -0.240816826493E+03    0.28387E+00   -0.16202E+00 15520   0.344E+00    0.521E+00
DAV:  12    -0.240878904346E+03   -0.62078E-01   -0.19881E-01 16250   0.160E+00    0.663E+00
DAV:  13    -0.240909194857E+03   -0.30291E-01   -0.11866E-01 17952   0.102E+00    0.619E+00
DAV:  14    -0.240888406872E+03    0.20788E-01   -0.30900E-02 16458   0.692E-01    0.807E+00
DAV:  15    -0.241006486137E+03   -0.11808E+00   -0.85377E-01 16008   0.278E+00    0.470E+00
DAV:  16    -0.241011810802E+03   -0.53247E-02   -0.49513E-02 14886   0.917E-01    0.483E+00
DAV:  17    -0.241011070268E+03    0.74053E-03   -0.74128E-03 17928   0.284E-01    0.496E+00
DAV:  18    -0.241009550522E+03    0.15197E-02   -0.72271E-04 15058   0.861E-02    0.498E+00
DAV:  19    -0.241014326787E+03   -0.47763E-02   -0.19802E-03 16696   0.155E-01    0.552E+00
DAV:  20    -0.241005966424E+03    0.83604E-02   -0.56613E-03 14786   0.265E-01    0.554E+00
DAV:  21    -0.240975678821E+03    0.30288E-01   -0.58076E-02 14624   0.530E-01    0.571E+00
DAV:  22    -0.240976736333E+03   -0.10575E-02   -0.14175E-02 17692   0.342E-01    0.540E+00
DAV:  23    -0.240975031515E+03    0.17048E-02   -0.21636E-02 16272   0.445E-01    0.435E+00
DAV:  24    -0.240975475796E+03   -0.44428E-03   -0.11142E-02 16286   0.353E-01    0.271E+00
DAV:  25    -0.240975557454E+03   -0.81658E-04   -0.20023E-02 16664   0.465E-01    0.156E+00
DAV:  26    -0.240975233845E+03    0.32361E-03   -0.13722E-02 17030   0.369E-01    0.147E+00
DAV:  27    -0.240976342072E+03   -0.11082E-02   -0.20162E-03 14992   0.195E-01    0.164E+00
DAV:  28    -0.240976627315E+03   -0.28524E-03   -0.77033E-04 16582   0.926E-02    0.143E+00
DAV:  29    -0.240976941546E+03   -0.31423E-03   -0.20313E-03 16656   0.134E-01    0.118E+00
DAV:  30    -0.240976709645E+03    0.23190E-03   -0.25460E-03 16458   0.154E-01    0.965E-01
DAV:  31    -0.240976676992E+03    0.32653E-04   -0.91212E-04 16136   0.101E-01    0.801E-01
DAV:  32    -0.240977027583E+03   -0.35059E-03   -0.45825E-04 15720   0.796E-02    0.671E-01
DAV:  33    -0.240977119813E+03   -0.92230E-04   -0.15856E-04 13528   0.480E-02    0.552E-01
DAV:  34    -0.240977186159E+03   -0.66346E-04   -0.54108E-04 14228   0.711E-02    0.417E-01
DAV:  35    -0.240977206956E+03   -0.20797E-04   -0.13532E-03 14864   0.109E-01    0.193E-01
DAV:  36    -0.240977275857E+03   -0.68901E-04   -0.22419E-04 13844   0.641E-02    0.155E-01
DAV:  37    -0.240977271385E+03    0.44720E-05   -0.23332E-04 14376   0.495E-02    0.125E-01
DAV:  38    -0.240977260252E+03    0.11132E-04   -0.19842E-04 15292   0.431E-02    0.819E-02
DAV:  39    -0.240977267931E+03   -0.76791E-05   -0.52864E-05 13920   0.271E-02    0.615E-02
DAV:  40    -0.240977264626E+03    0.33057E-05   -0.16276E-05 11652   0.148E-02    0.371E-02
DAV:  41    -0.240977254517E+03    0.10109E-04   -0.25154E-05 13496   0.172E-02    0.206E-02
DAV:  42    -0.240977252206E+03    0.23112E-05   -0.13076E-05 11164   0.125E-02
   1 F= -.24097725E+03 E0= -.24092413E+03  d E =-.106239E+00  mag=     2.8194

The lowest states of the two searches for CeTm2Ga2, in the potential:
group  atoms  Å³/atom  meV/atom
Cmmm      10    24.98       0.0
Cmmm      10    24.98       0.0
P2/m      20    24.98       2.4
P4/m      20    25.03       2.5
P1        30    24.98       3.7
P1        30    25.00       3.8
Pmc21     20    25.02       3.9
Pmc21     20    25.02       3.9
Pm        20    25.01       4.5
Amm2      20    25.00       4.8
Pm        20    25.00       5.1
Pmc21     10    25.01       5.2

The lowest of them:
Cmmm; a 10.600, b 10.926, c 4.314, α 90.0, β 90.0, γ 90.0
Ce 4j 0.500 0.675 0.500
Tm 4h 0.672 0.000 0.500
Tm 4e 0.250 0.750 0.000
Ga 4i 0.500 0.882 0.000
Ga 4g 0.874 0.000 0.000
Ce has 17 neighbours at 3.13–4.31 Å; Tm has 12 or 15 neighbours at 3.02–4.00 Å; Ga has 9 neighbours at 2.58–3.18 Å.

The lowest of them:
Cmmm; a 10.683, b 10.822, c 8.409, α 90.0, β 90.0, γ 90.0
Ce 4i 0.500 0.174 0.000
Tm 8m 0.250 0.750 0.750
Tm 4j 0.500 0.825 0.500
Tm 4g 0.827 0.000 0.000
Tm 4h 0.173 0.000 0.500
Ga 8n 0.500 0.620 0.746
Ga 8o 0.624 0.000 0.741
Ce has 15 neighbours at 3.08–3.98 Å; Tm has 12 or 17 neighbours at 2.97–4.20 Å (uncounted ones from 4.20); Ga has 9 neighbours at 2.60–3.17 Å.

The lowest of them:
Cm; a 15.180, b 8.330, c 7.590, α 90.0, β 90.4, γ 90.0
Ce 2a 0.587 0.000 0.327
Tm 2a 0.911 0.000 0.676
Tm 2a 0.836 0.000 0.171
Tm 2a 0.664 0.000 0.825
Tm 4b 0.750 0.749 0.499
Tm 4b 0.500 0.250 0.001
Tm 2a 0.914 0.500 0.675
Tm 2a 0.587 0.500 0.326
Tm 2a 0.838 0.500 0.174
Tm 2a 0.664 0.500 0.826
Ga 4b 0.812 0.748 0.877
Ga 4b 0.691 0.747 0.119
Ga 4b 0.937 0.756 0.380
Ga 4b 0.560 0.745 0.625
Ce has 17 neighbours at 3.08–4.16 Å; Tm has 12 or 17 neighbours at 2.99–4.17 Å (uncounted ones from 4.14); Ga has 9 neighbours at 2.61–3.14 Å.

The lowest of them:
Cm; a 10.593, b 10.630, c 8.723, α 90.0, β 127.3, γ 90.0
Ce 2a 0.487 0.000 0.007
Tm 2a 0.153 0.000 0.019
Tm 4b 0.615 0.330 0.607
Tm 4b 0.823 0.834 0.018
Tm 4b 0.719 0.751 0.315
Tm 2a 0.783 0.000 0.607
Tm 2a 0.449 0.000 0.609
Ga 2a 0.097 0.000 0.317
Ga 4b 0.468 0.125 0.315
Ga 2a 0.847 0.000 0.314
Ga 4b 0.467 0.256 0.809
Ce has 13 neighbours at 3.06–3.92 Å (uncounted ones from 3.98); Tm has 9 to 15 neighbours at 2.95–3.98 Å (uncounted ones from 3.18); Ga has 9 or 10 neighbours at 2.63–3.51 Å.

The lowest states of the two searches for Ce2Tm3Ga3, in the potential:
group  atoms  Å³/atom  meV/atom
C2/c      16    25.15       0.0
P1        32    25.29       3.1
P1        32    25.32       3.4
P1        32    25.32       3.7
Fmmm      16    25.20       4.0
P1        32    25.29       4.4
Cm        16    25.42       5.1
P1        32    25.42       5.8
P1        16    25.43       6.9
P1        32    25.43       7.3
P1        16    25.43       7.7
P1        32    25.54       8.6

The lowest of them:
C2/c; a 15.693, b 7.647, c 7.670, α 90.0, β 119.0, γ 90.0
Ce 8f 0.094 0.922 0.519
Tm 4d 0.250 0.250 0.500
Tm 8f 0.105 0.581 0.187
Ga 4e 0.000 0.273 0.250
Ga 8f 0.251 0.374 0.124
Ce has 12 neighbours at 3.06–4.02 Å (uncounted ones from 3.27); Tm has 12 or 16 neighbours at 3.00–4.13 Å (uncounted ones from 3.44); Ga has 9 or 10 neighbours at 2.68–3.44 Å.

The lowest of them:
P21/m; a 6.597, b 4.825, c 9.552, α 90.0, β 94.9, γ 90.0
Ce 2e 0.558 0.750 0.307
Ce 2e 0.186 0.750 0.574
Tm 2e 0.335 0.250 0.066
Tm 2e 0.049 0.750 0.199
Ga 2e 0.202 0.750 0.903
Ga 2e 0.719 0.750 0.632
Ce has 11 or 12 neighbours at 3.10–3.69 Å (uncounted ones from 3.51); Tm has 12 or 13 neighbours at 2.93–3.69 Å (uncounted ones from 3.58); Ga has 9 or 10 neighbours at 2.93–3.59 Å (uncounted ones from 3.58).

The lowest states of the two searches for Ce2TmGa, in the potential:
group  atoms  Å³/atom  meV/atom
P21/m      8    27.02       0.0
P21/m      8    27.01       0.0
Pm        32    27.01       5.8
P1        32    27.00       5.9
P1        32    27.01       5.9
Pm        32    27.05       5.9
P1        32    27.05       5.9
Pm        32    27.03       6.0
Pm        32    26.96       6.4
P1        32    26.98       6.6
Cmcm       8    25.19       6.8
Pm        24    27.01       7.9

The lowest of them:
P21/m; a 6.571, b 5.057, c 6.838, α 90.0, β 107.9, γ 90.0
Ce 2e 0.857 0.750 0.247
Ce 2e 0.626 0.250 0.392
Tm 2e 0.712 0.250 0.908
Ga 2e 0.869 0.750 0.729
Ce has 9 or 10 neighbours at 3.08–3.58 Å (uncounted ones from 3.27); Tm has 11 neighbours at 3.09–3.57 Å; Ga has 11 neighbours at 3.08–3.66 Å.

The lowest of them:
Cm; a 16.302, b 4.852, c 16.277, α 90.0, β 91.0, γ 90.0
Ce 2a 0.363 0.500 0.263
Ce 2a 0.454 0.000 0.352
Tm 2a 0.500 0.500 0.501
Tm 2a 0.261 0.000 0.142
Tm 2a 0.143 0.500 0.243
Tm 2a 0.239 0.000 0.363
Tm 2a 0.142 0.500 0.460
Tm 2a 0.046 0.000 0.142
Tm 2a 0.362 0.500 0.040
Tm 2a 0.007 0.500 0.996
Tm 2a 0.259 0.500 0.643
Tm 2a 0.361 0.000 0.759
Tm 2a 0.145 0.000 0.742
Tm 2a 0.246 0.500 0.858
Tm 2a 0.150 0.000 0.959
Tm 2a 0.042 0.500 0.645
Tm 2a 0.464 0.500 0.855
Tm 2a 0.356 0.000 0.545
Ga 2a 0.324 0.500 0.446
Ga 2a 0.064 0.000 0.330
Ga 2a 0.441 0.000 0.160
Ga 2a 0.178 0.500 0.064
Ga 2a 0.333 0.000 0.937
Ga 2a 0.067 0.500 0.828
Ga 2a 0.439 0.500 0.671
Ga 2a 0.171 0.000 0.563
Ce has 11 or 12 neighbours at 3.05–3.64 Å (uncounted ones from 3.43); Tm has 11 or 12 neighbours at 2.89–3.64 Å (uncounted ones from 3.37); Ga has 9 or 10 neighbours at 2.89–3.58 Å (uncounted ones from 3.52).
